# A search for the whole electrode reaction for F2-1: CaCu5P4O16

Its self-consistent runs, the preliminary ones and those for corrections included. Energies and band edges depend on the cutoff and k-points, and different programs and functionals share no zero
| Program | Functional | Cutoff (eV) | Cell | Å³/atom | k-points | Energy (eV) | Pressure (GPa) | Largest force (eV/Å) |
| --- | --- | --- | --- | --- | --- | --- | --- | --- |
| VASP | r2scan+rvv10 (spin) | 500 | Cu3P2O8 | 10.890 | 26 | −117.58937 |  | 0.5190 |
| VASP | r2scan+rvv10 (spin) | 600 | Cu3P2O8 | 10.670 | 26 | −117.64246 | −0.038 | 0.0138 |
| VASP | r2scan+rvv10 (spin) | 600 | Cu3P2O8 | 10.670 | 76 | −117.64260 | −0.022 | 0.0144 |
| VASP | r2scan+rvv10 | 500 | Cu3P2O8 | 10.670 | 38 | −116.55848 |  | 0.3658 |
| VASP | r2scan+rvv10 (spin) | 500 | Cu3P2O8 | 10.670 | 38 | −117.64516 |  | 0.0185 |
| VASP | r2scan+rvv10 (spin) | 500 | Cu3P2O8 | 10.670 | 38 | −117.66843 |  | 0.0794 |
| VASP | r2scan+rvv10 (spin) | 500 | Cu6P4O16 | 10.670 | 22 | −235.34222 |  | 0.0918 |
| VASP | r2scan+rvv10 (spin) | 500 | Cu3P2O8 | 10.670 | 42 | −117.64555 |  | 0.0187 |
| VASP | r2scan+rvv10 (spin) | 500 | Cu6P4O16 | 10.670 | 20 | −235.30884 |  | 0.0985 |
| VASP | r2scan+rvv10 (spin) | 500 | Cu3P2O8 | 10.670 | 38 | −117.64598 |  | 0.0170 |
| VASP | r2scan+rvv10 (spin) | 600 | Cu3P2O8 | 10.670 | 76 | −117.66611 | 0.011 | 0.0824 |
| VASP | r2scan+rvv10 (spin) | 500 | Ca6Cu6P8O32 | 12.328 | 5 | −516.67561 |  | 0.5607 |
| VASP | r2scan+rvv10 (spin) | 600 | Ca6Cu6P8O32 | 12.021 | 4 | −516.92029 | 0.100 | 0.0188 |
| VASP | r2scan+rvv10 | 500 | Ca6Cu6P8O32 | 12.021 | 5 | −514.37500 |  | 0.4960 |
| VASP | r2scan+rvv10 (spin) | 500 | Ca6Cu6P8O32 | 12.021 | 5 | −516.86727 |  | 0.0380 |
| VASP | r2scan+rvv10 (spin) | 500 | Ca6Cu6P8O32 | 12.021 | 5 | −516.92081 |  | 0.1160 |
| VASP | r2scan+rvv10 (spin) | 500 | Ca6Cu6P8O32 | 12.021 | 5 | −516.86555 |  | 0.0350 |
| VASP | r2scan+rvv10 (spin) | 600 | Ca6Cu6P8O32 | 12.021 | 14 | −516.97612 | −0.027 | 0.1096 |
| VASP | r2scan+rvv10 (spin) | 500 | O10P2Cu5 | 11.495 | 14 | −153.10725 |  | 0.5840 |
| VASP | r2scan+rvv10 (spin) | 600 | O10P2Cu5 | 11.125 | 14 | −153.20528 | −0.020 | 0.0248 |
| VASP | r2scan+rvv10 (spin) | 600 | O10P2Cu5 | 11.125 | 76 | −153.20523 | −0.021 | 0.0242 |
| VASP | r2scan+rvv10 | 500 | O10P2Cu5 | 11.125 | 31 | −152.05312 |  | 0.3846 |
| VASP | r2scan+rvv10 (spin) | 500 | O10P2Cu5 | 11.125 | 31 | −153.21377 |  | 0.0293 |
| VASP | r2scan+rvv10 (spin) | 500 | O10P2Cu5 | 11.125 | 31 | −153.28994 |  | 0.1359 |
| VASP | r2scan+rvv10 (spin) | 500 | O10P2Cu5 | 11.125 | 31 | −153.28667 |  | 0.2342 |
| VASP | r2scan+rvv10 (spin) | 500 | O10P2Cu5 | 11.125 | 31 | −153.32194 |  | 0.2050 |
| VASP | r2scan+rvv10 (spin) | 500 | O10P2Cu5 | 11.125 | 31 | −153.25912 |  | 0.1609 |
| VASP | r2scan+rvv10 (spin) | 500 | O20P4Cu10 | 11.125 | 16 | −306.66279 |  | 0.1964 |
| VASP | r2scan+rvv10 (spin) | 500 | O10P2Cu5 | 11.125 | 31 | −153.21227 |  | 0.0300 |
| VASP | r2scan+rvv10 (spin) | 600 | O10P2Cu5 | 11.100 | 10 | −153.32504 | −0.001 | 0.0166 |
| VASP | r2scan+rvv10 (spin) | 600 | O20P4Cu10 | 11.126 | 5 | −306.67096 | 0.039 | 0.0144 |
| VASP | r2scan+rvv10 (spin) | 500 | Ca4Cu4P8O28 | 11.849 | 6 | −429.49729 |  | 0.3191 |
| VASP | r2scan+rvv10 (spin) | 600 | Ca4Cu4P8O28 | 11.529 | 4 | −429.68714 | 0.140 | 0.0249 |
| VASP | r2scan+rvv10 | 500 | Ca4Cu4P8O28 | 11.529 | 6 | −427.51275 |  | 0.2536 |
| VASP | r2scan+rvv10 (spin) | 500 | Ca4Cu4P8O28 | 11.529 | 6 | −429.62881 |  | 0.0403 |
| VASP | r2scan+rvv10 (spin) | 500 | Ca4Cu4P8O28 | 11.529 | 6 | −429.62959 |  | 0.0361 |
| VASP | r2scan+rvv10 (spin) | 500 | Ca4Cu4P8O28 | 11.529 | 6 | −429.63223 |  | 0.0359 |
| VASP | r2scan+rvv10 (spin) | 600 | Ca4Cu4P8O28 | 11.529 | 17 | −429.69201 | 0.072 | 0.0276 |
| VASP | r2scan+rvv10 (spin) | 500 | Ca1O1 | 13.799 | 16 | −24.02246 |  | 0.0000 |
| VASP | r2scan+rvv10 | 600 | Ca1O1 | 13.624 | 10 | −24.03012 | 0.025 | 0.0000 |
| VASP | r2scan+rvv10 | 600 | Ca1O1 | 13.624 | 35 | −24.03063 | 0.027 | 0.0000 |
| VASP | r2scan+rvv10 (spin) | 500 | Li2O1 | 7.961 | 16 | −19.90133 |  | 0.0000 |
| VASP | r2scan+rvv10 | 600 | Li2O1 | 7.968 | 10 | −19.90801 | 0.002 | 0.0000 |
| VASP | r2scan+rvv10 | 600 | Li2O1 | 7.968 | 35 | −19.90823 | 0.003 | 0.0000 |
| VASP | r2scan+rvv10 (spin) | 500 | Li6P2 | 14.714 | 10 | −48.40952 |  | 0.0117 |
| VASP | r2scan+rvv10 | 600 | Li6P2 | 14.565 | 8 | −48.41711 | 0.006 | 0.0061 |
| VASP | r2scan+rvv10 | 600 | Li6P2 | 14.565 | 24 | −48.44381 | −0.128 | 0.0093 |
| VASP | r2scan+rvv10 (spin) | 500 | Ca2Cu15Li2 | 13.661 | 6 | −191.15001 |  | 0.0709 |
| VASP | r2scan+rvv10 | 600 | Ca2Cu15Li2 | 13.528 | 8 | −191.09819 | 0.058 | 0.0079 |
| VASP | r2scan+rvv10 (spin) | 500 | Ca2Cu15Li2 | 13.528 | 16 | −191.32987 |  | 0.0185 |
| VASP | r2scan+rvv10 | 500 | Ca2Cu15Li2 | 13.528 | 16 | −191.32986 |  | 0.0184 |
| VASP | r2scan+rvv10 | 600 | Ca2Cu15Li2 | 13.528 | 31 | −191.18795 | −0.015 | 0.0337 |
